# Powder patterns and thermal motion: Ga2Sb5F21, polymorph S6

DFT here is VASP in r²SCAN+rVV10.

The nominal charges in Ga2Sb5F21 are Ga +3, Sb +3 and F -1.

Conventional cell of polymorph S6 at 300 K, from DFT's static cell and the learned potential's expansion by zero-point and thermal motion together
| Space group | a (Å) | b | c | α (°) | β | γ |
| --- | --- | --- | --- | --- | --- | --- |
| P1 | 9.109 | 9.439 | 10.245 | 90.6 | 92.4 | 110.1 |

Its highest X-ray peaks from 2θ = 3.1° to 70°, simulated for a wavelength of 1.5406 Å and lines 0.12° wide, each given by the reflection that adds the most at its top, and how far the learned potential's own cell would shift that
| h k l | d (Å) | 2θ (°) | Peak's height (highest = 100) | Shift in 2θ (°) |
| --- | --- | --- | --- | --- |
| 1 −2 1 | 4.228 | 21.00 | 69 | −0.06 |
| 2 0 −1 | 4.012 | 22.14 | 86 | −0.01 |
| −1 2 2 | 3.434 | 25.92 | 100 | −0.15 |
| 0 0 3 | 3.411 | 26.10 | 41 | −0.20 |
| 0 2 −2 | 3.394 | 26.24 | 54 | −0.16 |
| 2 0 2 | 3.205 | 27.81 | 66 | −0.13 |

Mean square displacements in S6 at 300 K, in the learned potential (Å²)
| F | Ga | Sb |
| --- | --- | --- |
| 0.0238 | 0.0107 | 0.0142 |

Limits and warnings
Texture, absorption, anomalous scattering and diffuse scattering are left out.
With the force constants interpolated between the supercell's own wave vectors, S6 has imaginary modes down to 0.29i THz, which are left out of any sum that meets them. At q = (−1/21, 2/21, 2/21) in the conventional cell's reciprocal axes, interpolation gives 0.29i THz, and a supercell that holds that wave vector gives 0.20 THz. So that mode is an artefact of the interpolation.
In S6 43% of the rms force at 600 K isn't harmonic, so its values at that temperature and above are rough.
No separate long-range electric term is added to the phonons, so the splitting of longitudinal from transverse optical modes is missing at Γ and rough near it.
